# Thermal conductivity of the lattice: Fr3Pd5, polymorph S3

Fr3Pd5 is treated as an alloy, with no charges.

Thermal conductivity of the lattice of polymorph S3, from three-phonon and isotope scattering in PET-MAD (phono3py, relaxation times, with the terms between branches)
| T (K) | Mean over directions (W/(m K)) | Share from coherence between branches |
| --- | --- | --- |
| 100 | 1.11 | 10% |
| 200 | 0.695 | 21% |
| 300 | 0.525 | 28% |
| 600 | 0.338 | 43% |
| 900 | 0.268 | 52% |

At 300 K, in W/(m K)
| Mean | Error bar | Along a | Along b | Along c | Mean with 30 nm grains |
| --- | --- | --- | --- | --- | --- |
| 0.53 | ±0.07 | 0.736 | 0.537 | 0.214 | 0.483 |

Sources of the error bar of S3, added in quadrature
| Source | Arithmetic | Change (W/(m K)) |
| --- | --- | --- |
| Mesh, carried on to an endless one | (0.525 − 0.503)/(∛(450/200) − 1) | 0.071 |
| Range of the constants | 0.526 − 0.503 | 0.023 |

Diffusivity κ/C and effusivity √(κC) of S3, from the mean conductivity and the harmonic heat capacity
| T (K) | κ (W/(m K)) | C (MJ/(m³ K)) | Diffusivity (mm²/s) | Effusivity (W √s/(m² K)) |
| --- | --- | --- | --- | --- |
| 100 | 1.11 | 0.901 | 1.24 | 1000 |
| 300 | 0.525 | 1.06 | 0.495 | 750 |
| 600 | 0.338 | 1.08 | 0.312 | 600 |

The modes of S3 at 300 K, with medians weighted by the heat carried as particles
| Median frequency (THz) | Speed (km/s) | Lifetime (ps) | Mean free path (nm) |
| --- | --- | --- | --- |
| 2.5 | 1.27 | 1.8 | 2.2 |

Anharmonicity of S3
| T (K) | Width ÷ frequency, capped at 100%, mean by heat capacity | Heat capacity in overdamped modes | Anharmonic share of the rms force |
| --- | --- | --- | --- |
| 100 | 2.0% | 0.0% | 17% |
| 300 | 5.7% | 0.0% | 26% |
| 600 | 11.3% | 0.1% | 36% |

Limits and warnings
The bar is the mean's alone, and covers the mesh and the range of the third-order constants, but those constants weren't tested against DFT for S3. It doesn't cover the harmonic supercell's size, four-phonon scattering, the shift of frequencies with temperature or defects, which may matter more. The values along a, b and c understate the anisotropy: on the same mesh the principal values of S3 at 300 K are 0.141, 0.699 and 0.736 W/(m K).
This is the lattice's part alone. If it is a metal, as in the DFT that relaxed it, the electrons carry heat too and scatter the phonons, and both are left out.
For Fr in S3 47% of the rms force isn't harmonic at 600 K, so that element's motion is rough from there.
The values are for a perfect crystal, and assume that the phase survives at each temperature.

Potential
The potential here is PET-MAD (pet-mad-s v1.6.0), an open one that learned r²SCAN and covers these elements. It has no spin–orbit coupling, and no bar covers that. Fr is given a mass of 223.02, and the heat and damage of radioactive decay are left out.

Wall time and hardware
The test of anharmonicity, the third-order constants and phono3py's three runs, in PET-MAD, for S3 (16 atoms in the cell): 561 s on 60 CPU cores, of which the potential used 32.


